# A search for the first reaction for S1: Ce3Tl2Zn2O9

Its self-consistent runs, the preliminary ones and those for corrections included. Energies and band edges depend on the program, functional, cutoff and k-points. VASP's pressures are less well converged than its energies
| Program | Functional | Cutoff (eV) | Cell | Å³/atom | k-points | Energy (eV) | Pressure (GPa) | Largest force (eV/Å) |
| --- | --- | --- | --- | --- | --- | --- | --- | --- |
| VASP | r2scan+rvv10 (spin) | 500 | Ce1O2 | 13.376 | 10 | −53.44395 |  | 0.0000 |
| VASP | r2scan+rvv10 | 600 | Ce1O2 | 13.320 | 8 | −53.45050 | −0.011 | 0.0000 |
| VASP | r2scan+rvv10 | 600 | Ce1O2 | 13.320 | 29 | −53.45073 | −0.040 | 0.0000 |
| VASP | r2scan+rvv10 (spin) | 500 | Tl4O2 | 23.968 | 8 | −226.03587 |  | 0.0510 |
| VASP | r2scan+rvv10 | 600 | Tl4O2 | 22.494 | 8 | −226.08005 | −0.036 | 0.0065 |
| VASP | r2scan+rvv10 | 600 | Tl4O2 | 22.494 | 21 | −226.05243 | 0.112 | 0.0413 |
| VASP | r2scan+rvv10 (spin) | 500 | Zn2O2 | 11.788 | 21 | −35.15906 |  | 0.0176 |
| VASP | r2scan+rvv10 | 600 | Zn2O2 | 11.757 | 10 | −35.15202 | −0.087 | 0.0009 |
| VASP | r2scan+rvv10 | 600 | Zn2O2 | 11.757 | 48 | −35.15797 | −0.015 | 0.0007 |
| VASP | r2scan+rvv10 | 600 | C1O2 | 650.000 | 1 | −25.19194 | −0.000 | 0.0065 |
| VASP | r2scan+rvv10 | 600 | C1O2 | 650.000 | 1 | −25.19194 | −0.000 | 0.0066 |
| VASP | r2scan+rvv10 (spin) | 500 | C4O8 | 17.268 | 4 | −101.83379 |  | 0.3835 |
| VASP | r2scan+rvv10 | 600 | C4O8 | 13.412 | 4 | −102.13508 | −0.073 | 0.0234 |
| VASP | r2scan+rvv10 | 600 | C4O8 | 13.446 | 4 | −102.13466 | −0.009 | 0.0006 |
| VASP | r2scan+rvv10 | 600 | C4O8 | 13.446 | 15 | −102.13500 | −0.185 | 0.0004 |
| VASP | r2scan+rvv10 (spin) | 500 | C4O8 | 14.733 | 6 | −102.00402 |  | 0.3249 |
| VASP | r2scan+rvv10 | 600 | C4O8 | 13.441 | 4 | −102.13432 | −0.039 | 0.0099 |
| VASP | r2scan+rvv10 | 600 | C4O8 | 13.441 | 15 | −102.13514 | −0.208 | 0.0097 |
| VASP | r2scan+rvv10 (spin) | 500 | C2O4 | 14.759 | 18 | −50.96311 |  | 0.3321 |
| VASP | r2scan+rvv10 | 600 | C2O4 | 13.429 | 15 | −51.01568 | −0.078 | 0.0307 |
| VASP | r2scan+rvv10 | 600 | C2O4 | 13.429 | 60 | −51.01582 | −0.233 | 0.0301 |
| VASP | r2scan+rvv10 (spin) | 500 | Tl4C2O6 | 17.897 | 9 | −279.59696 |  | 0.1809 |
| VASP | r2scan+rvv10 | 600 | Tl4C2O6 | 17.143 | 9 | −279.66420 | −0.098 | 0.0206 |
| VASP | r2scan+rvv10 | 600 | Tl4C2O6 | 17.143 | 32 | −279.66439 | −0.163 | 0.0185 |
